# A search for the voltage window for F1-1: BaSrHgPbO4

Its self-consistent runs, the preliminary ones and those for corrections included. Energies and band edges depend on the cutoff and k-points, and different programs and functionals share no zero
| Program | Functional | Cutoff (eV) | Cell | Å³/atom | k-points | Energy (eV) | Pressure (GPa) | Largest force (eV/Å) |
| --- | --- | --- | --- | --- | --- | --- | --- | --- |
| VASP | r2scan+rvv10 (spin) | 500 | Ba2Pb1O4 | 17.839 | 9 | −149.28579 |  | 0.1005 |
| VASP | r2scan+rvv10 | 600 | Ba2Pb1O4 | 17.578 | 8 | −149.29722 | 0.024 | 0.0117 |
| VASP | r2scan+rvv10 | 600 | Ba2Pb1O4 | 17.578 | 20 | −149.29986 | 0.033 | 0.0141 |
| VASP | r2scan+rvv10 (spin) | 500 | Sr4Pb2O8 | 15.705 | 12 | −268.10270 |  | 0.0444 |
| VASP | r2scan+rvv10 | 600 | Sr4Pb2O8 | 15.523 | 8 | −268.10927 | −0.017 | 0.0039 |
| VASP | r2scan+rvv10 | 600 | Sr4Pb2O8 | 15.523 | 30 | −268.11387 | 0.020 | 0.0048 |
| VASP | r2scan+rvv10 (spin) | 500 | Li2O1 | 7.961 | 16 | −19.90133 |  | 0.0000 |
| VASP | r2scan+rvv10 | 600 | Li2O1 | 7.968 | 10 | −19.90801 | 0.002 | 0.0000 |
| VASP | r2scan+rvv10 | 600 | Li2O1 | 7.968 | 35 | −19.90823 | 0.003 | 0.0000 |
| VASP | r2scan+rvv10 (spin) | 500 | Sr1O1 | 17.213 | 10 | −31.40362 |  | 0.0000 |
| VASP | r2scan+rvv10 | 600 | Sr1O1 | 16.991 | 10 | −31.40399 | 0.029 | 0.0000 |
| VASP | r2scan+rvv10 | 600 | Sr1O1 | 16.991 | 29 | −31.40436 | 0.030 | 0.0000 |
| VASP | r2scan+rvv10 (spin) | 500 | Ba4Pb4O8 | 22.471 | 8 | −411.82931 |  | 0.0451 |
| VASP | r2scan+rvv10 | 600 | Ba4Pb4O8 | 21.423 | 6 | −411.91767 | 0.035 | 0.0045 |
| VASP | r2scan+rvv10 | 600 | Ba4Pb4O8 | 21.423 | 22 | −411.92426 | −0.048 | 0.0030 |
| VASP | r2scan+rvv10 (spin) | 500 | Ba2Pb6O8 | 21.251 | 6 | −461.51691 |  | 0.1113 |
| VASP | r2scan+rvv10 | 600 | Ba2Pb6O8 | 20.364 | 4 | −461.57258 | 0.030 | 0.0054 |
| VASP | r2scan+rvv10 | 600 | Ba2Pb6O8 | 20.364 | 12 | −461.59064 | 0.006 | 0.0094 |
| VASP | r2scan+rvv10 (spin) | 500 | Li8Pb1O6 | 9.175 | 10 | −150.75419 |  | 0.0443 |
| VASP | r2scan+rvv10 | 600 | Li8Pb1O6 | 9.118 | 5 | −150.78302 | 0.027 | 0.0099 |
| VASP | r2scan+rvv10 | 600 | Li8Pb1O6 | 9.118 | 35 | −150.78394 | −0.004 | 0.0105 |
